# The filling of voids for F3-1: Th4Sc2Pd2O13

Its self-consistent runs, the preliminary ones and those for corrections included. Energies and band edges depend on the cutoff and k-points, and different programs and functionals share no zero
| Program | Functional | Cutoff (eV) | Cell | Å³/atom | k-points | Energy (eV) | Pressure (GPa) | Largest force (eV/Å) |
| --- | --- | --- | --- | --- | --- | --- | --- | --- |
| VASP | r2scan+rvv10 (spin) | 500 | Pd2Sc2Th4O13 | 13.325 | 9 | −508.33707 |  | 0.0305 |
| VASP | r2scan+rvv10 | 600 | Pd2Sc2Th4O13 | 13.324 | 6 | −508.36430 | −0.092 | 0.0056 |
| VASP | r2scan+rvv10 (spin) | 500 | Pd2Sc2Th4O13H2 | 13.204 | 10 | −514.28497 |  | 0.7893 |
| VASP | r2scan+rvv10 | 600 | Pd2Sc2Th4O13H2 | 12.978 | 10 | −514.41579 | 0.003 | 0.0069 |
| VASP | r2scan+rvv10 (spin) | 500 | Pd2Sc2Th4O13H1 | 12.897 | 9 | −511.12127 |  | 0.9849 |
| VASP | r2scan+rvv10 (spin) | 600 | Pd2Sc2Th4O13H1 | 12.898 | 9 | −511.19457 | −0.055 | 0.0146 |
| VASP | r2scan+rvv10 (spin) | 600 | Pd2Sc2Th4O13H1 | 12.898 | 29 | −511.19315 | −0.036 | 0.0175 |
| VASP | r2scan+rvv10 (spin) | 500 | Pd2Sc2Th4O13H2 | 12.978 | 10 | −514.37507 |  | 0.0572 |
| VASP | r2scan+rvv10 | 600 | Pd2Sc2Th4O13H2 | 12.985 | 10 | −514.41582 | 0.004 | 0.0017 |
| VASP | r2scan+rvv10 | 600 | Pd2Sc2Th4O13H2 | 12.985 | 37 | −514.41624 | 0.002 | 0.0022 |
| VASP | r2scan+rvv10 (spin) | 500 | Pd2O2 | 12.539 | 18 | −56.13627 |  | 0.0000 |
| VASP | r2scan+rvv10 | 600 | Pd2O2 | 12.369 | 24 | −56.15381 | 0.167 | 0.0000 |
| VASP | r2scan+rvv10 (spin) | 500 | Pd2O2 | 12.369 | 40 | −56.13822 |  | 0.0000 |
| VASP | r2scan+rvv10 | 500 | Pd2O2 | 12.369 | 40 | −56.13822 |  | 0.0000 |
| VASP | r2scan+rvv10 (spin) | 500 | Pd4O4 | 12.369 | 20 | −112.27782 |  | 0.0000 |
| VASP | r2scan+rvv10 | 600 | Pd2O2 | 12.369 | 216 | −56.14972 | 0.126 | 0.0000 |
| VASP | r2scan+rvv10 (spin) | 500 | Th1O2 | 14.642 | 10 | −97.56986 |  | 0.0000 |
| VASP | r2scan+rvv10 | 600 | Th1O2 | 14.566 | 8 | −97.57000 | 0.072 | 0.0000 |
| VASP | r2scan+rvv10 | 600 | Th1O2 | 14.566 | 22 | −97.57021 | 0.070 | 0.0000 |
| VASP | r2scan+rvv10 (spin) | 500 | Sc4H4O8 | 9.891 | 12 | −159.88369 |  | 0.1295 |
| VASP | r2scan+rvv10 | 600 | Sc4H4O8 | 9.758 | 10 | −159.93894 | 0.022 | 0.0267 |
| VASP | r2scan+rvv10 | 600 | Sc4H4O8 | 9.758 | 36 | −159.94100 | 0.030 | 0.0272 |
| VASP | r2scan+rvv10 | 600 | Pd2Sc2Th4O13H2 | 12.985 | 19 | −514.41611 | 0.014 | 0.0037 |
